# A search for the first reaction for S64: NaLi6Cr8CuO28

Its self-consistent runs, the preliminary ones and those for corrections included. Energies and band edges depend on the cutoff and k-points, and different programs and functionals share no zero
| Program | Functional | Cutoff (eV) | Cell | Å³/atom | k-points | Energy (eV) | Pressure (GPa) | Largest force (eV/Å) |
| --- | --- | --- | --- | --- | --- | --- | --- | --- |
| VASP | r2scan+rvv10 (spin) | 500 | Cr2O4 | 9.446 | 15 | −69.44684 |  | 0.5802 |
| VASP | r2scan+rvv10 (spin) | 600 | Cr2O4 | 9.347 | 24 | −69.55404 | 0.159 | 0.0104 |
| VASP | r2scan+rvv10 | 500 | Cr2O4 | 9.347 | 36 | −67.06453 |  | 0.4733 |
| VASP | r2scan+rvv10 (spin) | 500 | Cr2O4 | 9.347 | 36 | −69.50842 |  | 0.0402 |
| VASP | r2scan+rvv10 (spin) | 500 | Cr2O4 | 9.347 | 36 | −69.07031 |  | 0.0189 |
| VASP | r2scan+rvv10 (spin) | 500 | Cr4O8 | 9.347 | 27 | −138.33828 |  | 0.5509 |
| VASP | r2scan+rvv10 (spin) | 500 | Cr2O4 | 9.347 | 36 | −69.50250 |  | 0.0164 |
| VASP | r2scan+rvv10 (spin) | 500 | Cr4O8 | 9.347 | 28 | −138.38355 |  | 0.1858 |
| VASP | r2scan+rvv10 (spin) | 500 | Cr4O8 | 9.347 | 20 | −138.32255 |  | 0.5496 |
| VASP | r2scan+rvv10 (spin) | 500 | Cr2O4 | 10.667 | 33 | −68.79815 |  | 0.2760 |
| VASP | r2scan+rvv10 (spin) | 500 | Cr2O4 | 10.667 | 33 | −68.33418 |  | 0.6252 |
| VASP | r2scan+rvv10 (spin) | 500 | Cr4O8 | 10.667 | 18 | −136.88034 |  | 0.5671 |
| VASP | r2scan+rvv10 (spin) | 600 | Cr4O8 | 9.329 | 15 | −138.52762 | 0.012 | 0.0085 |
| VASP | r2scan+rvv10 (spin) | 600 | Cr2O4 | 9.347 | 90 | −69.55144 | 0.165 | 0.0389 |
| VASP | r2scan+rvv10 (spin) | 600 | Cr4O8 | 9.329 | 50 | −138.52613 | 0.019 | 0.0126 |
| VASP | r2scan+rvv10 (spin) | 500 | Cr2Cu2O8 | 11.784 | 12 | −117.66604 |  | 0.3391 |
| VASP | r2scan+rvv10 (spin) | 600 | Cr2Cu2O8 | 11.363 | 18 | −117.73341 | −0.039 | 0.0259 |
| VASP | r2scan+rvv10 | 500 | Cr2Cu2O8 | 11.363 | 32 | −117.34737 |  | 0.2234 |
| VASP | r2scan+rvv10 (spin) | 500 | Cr2Cu2O8 | 11.363 | 32 | −117.71003 |  | 0.0407 |
| VASP | r2scan+rvv10 (spin) | 500 | Cr2Cu2O8 | 11.363 | 32 | −117.71237 |  | 0.3214 |
| VASP | r2scan+rvv10 (spin) | 500 | Cr2Cu2O8 | 11.363 | 32 | −117.71005 |  | 0.0414 |
| VASP | r2scan+rvv10 (spin) | 500 | Cr4Cu4O16 | 11.363 | 22 | −235.30461 |  | 0.0439 |
| VASP | r2scan+rvv10 (spin) | 500 | Cr2Cu2O8 | 12.967 | 24 | −116.40309 |  | 2.3623 |
| VASP | r2scan+rvv10 (spin) | 500 | Cr2Cu2O8 | 12.967 | 24 | −116.38290 |  | 2.1810 |
| VASP | r2scan+rvv10 (spin) | 500 | Cr2Cu2O8 | 12.967 | 24 | −116.40309 |  | 2.3639 |
| VASP | r2scan+rvv10 (spin) | 600 | Cr2Cu2O8 | 11.459 | 12 | −117.76580 | −0.053 | 0.0131 |
| VASP | r2scan+rvv10 (spin) | 600 | Cr2Cu2O8 | 11.459 | 32 | −117.76660 | −0.052 | 0.0125 |
| VASP | r2scan+rvv10 (spin) | 500 | Li12Cr6O24 | 12.686 | 6 | −376.55253 |  | 0.2661 |
| VASP | r2scan+rvv10 | 600 | Li12Cr6O24 | 12.293 | 4 | −376.80298 | 0.001 | 0.0077 |
| VASP | r2scan+rvv10 | 600 | Li12Cr6O24 | 12.293 | 12 | −376.80164 | −0.055 | 0.0204 |
| VASP | r2scan+rvv10 (spin) | 500 | Li8Cr8O28 | 12.017 | 6 | −413.57593 |  | 0.5898 |
| VASP | r2scan+rvv10 | 600 | Li8Cr8O28 | 11.197 | 4 | −414.15874 | −0.019 | 0.0289 |
| VASP | r2scan+rvv10 | 600 | Li8Cr8O28 | 11.197 | 17 | −414.15630 | −0.060 | 0.0321 |
| VASP | r2scan+rvv10 (spin) | 500 | Na8Cr8O28 | 14.284 | 7 | −406.46930 |  | 0.4384 |
| VASP | r2scan+rvv10 | 600 | Na8Cr8O28 | 13.567 | 6 | −406.82836 | 0.008 | 0.0196 |
| VASP | r2scan+rvv10 | 600 | Na8Cr8O28 | 13.567 | 19 | −406.82998 | 0.039 | 0.0199 |
| VASP | r2scan+rvv10 (spin) | 500 | Cr2O4 | 9.441 | 15 | −69.49959 |  | 0.0066 |
| VASP | r2scan+rvv10 (spin) | 600 | Cr2O4 | 9.351 | 24 | −69.55397 | 0.070 | 0.0089 |
| VASP | r2scan+rvv10 | 500 | Cr2O4 | 9.351 | 36 | −67.06224 |  | 0.4784 |
| VASP | r2scan+rvv10 (spin) | 500 | Cr2O4 | 9.351 | 36 | −69.50834 |  | 0.0333 |
| VASP | r2scan+rvv10 (spin) | 500 | Cr2O4 | 9.351 | 36 | −69.07006 |  | 0.0233 |
| VASP | r2scan+rvv10 (spin) | 500 | Cr4O8 | 9.351 | 18 | −138.33702 |  | 0.5544 |
| VASP | r2scan+rvv10 (spin) | 500 | Cr2O4 | 9.351 | 36 | −69.50260 |  | 0.0087 |
| VASP | r2scan+rvv10 (spin) | 500 | Cr4O8 | 9.351 | 28 | −138.38333 |  | 0.1787 |
| VASP | r2scan+rvv10 (spin) | 500 | Cr4O8 | 9.351 | 20 | −138.32241 |  | 0.5362 |
| VASP | r2scan+rvv10 (spin) | 500 | Cr2O4 | 10.671 | 33 | −68.79477 |  | 0.2730 |
| VASP | r2scan+rvv10 (spin) | 500 | Cr2O4 | 10.671 | 33 | −68.33126 |  | 0.6328 |
| VASP | r2scan+rvv10 (spin) | 500 | Cr4O8 | 10.671 | 18 | −136.87305 |  | 0.5643 |
| VASP | r2scan+rvv10 (spin) | 600 | Cr2O4 | 9.351 | 90 | −69.55148 | 0.059 | 0.0321 |
| VASP | r2scan+rvv10 (spin) | 500 | Li4Cr4O14 | 13.058 | 9 | −206.85701 |  | 0.4272 |
| VASP | r2scan+rvv10 | 600 | Li4Cr4O14 | 12.621 | 6 | −207.03394 | −0.110 | 0.0251 |
| VASP | r2scan+rvv10 | 600 | Li4Cr4O14 | 12.621 | 24 | −207.03532 | −0.237 | 0.0273 |
| VASP | r2scan+rvv10 (spin) | 500 | Na4Cr4O14 | 14.420 | 14 | −203.07774 |  | 0.5308 |
| VASP | r2scan+rvv10 | 600 | Na4Cr4O14 | 13.364 | 7 | −203.35813 | −0.019 | 0.0157 |
| VASP | r2scan+rvv10 | 600 | Na4Cr4O14 | 13.364 | 38 | −203.35886 | −0.043 | 0.0163 |
| VASP | r2scan+rvv10 (spin) | 500 | Cr2O6 | 15.388 | 14 | −80.70137 |  | 0.6611 |
| VASP | r2scan+rvv10 | 600 | Cr2O6 | 13.748 | 12 | −80.84546 | 0.019 | 0.0113 |
| VASP | r2scan+rvv10 | 600 | Cr2O6 | 13.753 | 12 | −80.84602 | −0.008 | 0.0028 |
| VASP | r2scan+rvv10 | 600 | Cr2O6 | 13.753 | 40 | −80.84598 | −0.074 | 0.0025 |
| VASP | r2scan+rvv10 (spin) | 500 | Cr2O6 | 15.388 | 32 | −80.69974 |  | 0.6606 |
| VASP | r2scan+rvv10 (spin) | 500 | Cr2O6 | 15.388 | 32 | −80.69974 |  | 0.6578 |
| VASP | r2scan+rvv10 | 500 | Cr2O6 | 13.753 | 14 | −80.79512 |  | 0.0250 |
| VASP | r2scan+rvv10 (spin) | 500 | Cr4O12 | 15.388 | 22 | −161.42818 |  | 0.6687 |
| VASP | r2scan+rvv10 (spin) | 500 | Li1O8 | 10.888 | 21 | −52.28903 |  | 0.8004 |
| VASP | r2scan+rvv10 (spin) | 600 | Li1O8 | 11.509 | 33 | −53.21639 | 0.034 | 0.0244 |
| VASP | r2scan+rvv10 (spin) | 600 | Li1O8 | 11.470 | 27 | −53.21346 | 0.002 | 0.0112 |
| VASP | r2scan+rvv10 | 500 | Li1O8 | 11.470 | 27 | −51.27511 |  | 1.1210 |
| VASP | r2scan+rvv10 (spin) | 500 | Li1O8 | 11.470 | 27 | −53.18946 |  | 0.0894 |
| VASP | r2scan+rvv10 (spin) | 500 | Li1O8 | 11.470 | 27 | −53.14772 |  | 1.0792 |
| VASP | r2scan+rvv10 (spin) | 500 | Li1O8 | 11.470 | 27 | −52.98408 |  | 0.5194 |
| VASP | r2scan+rvv10 (spin) | 500 | Li1O8 | 11.470 | 27 | −53.18947 |  | 0.0922 |
| VASP | r2scan+rvv10 (spin) | 500 | Li1O8 | 11.470 | 27 | −53.18947 |  | 0.0920 |
| VASP | r2scan+rvv10 (spin) | 500 | Li2O16 | 11.470 | 18 | −105.88419 |  | 0.6321 |
| VASP | r2scan+rvv10 (spin) | 500 | Li1O8 | 11.470 | 33 | −53.18911 |  | 0.1002 |
| VASP | r2scan+rvv10 (spin) | 500 | Li2O16 | 11.470 | 17 | −106.40274 |  | 0.1101 |
| VASP | r2scan+rvv10 (spin) | 500 | Li1O8 | 11.470 | 33 | −53.19068 |  | 0.0974 |
| VASP | r2scan+rvv10 (spin) | 600 | Li1O8 | 11.629 | 17 | −53.34445 | −0.064 | 0.0254 |
| VASP | r2scan+rvv10 (spin) | 600 | Li1O8 | 11.601 | 17 | −53.34383 | 0.072 | 0.0273 |
| VASP | r2scan+rvv10 (spin) | 600 | Li1O8 | 11.601 | 55 | −53.34050 | −0.063 | 0.0686 |
| VASP | r2scan+rvv10 (spin) | 600 | Li1O8 | 11.601 | 121 | −53.34297 | −0.070 | 0.0703 |
| VASP | r2scan+rvv10 (spin) | 500 | Li1O8 | 10.888 | 44 | −52.41458 |  | 1.1095 |
| VASP | r2scan+rvv10 (spin) | 500 | Li1O8 | 10.888 | 44 | −52.41459 |  | 1.1096 |
| VASP | r2scan+rvv10 (spin) | 500 | Li1O8 | 10.888 | 44 | −52.35289 |  | 1.0445 |
| VASP | r2scan+rvv10 (spin) | 500 | Li1O8 | 10.888 | 44 | −52.41460 |  | 1.1097 |
| VASP | r2scan+rvv10 (spin) | 500 | Li1O8 | 11.601 | 46 | −52.87518 |  | 0.6042 |
| VASP | r2scan+rvv10 (spin) | 500 | Li1O8 | 11.601 | 46 | −53.32681 |  | 0.1224 |
| VASP | r2scan+rvv10 (spin) | 500 | Li1O8 | 11.601 | 46 | −53.04419 |  | 0.6335 |
| VASP | r2scan+rvv10 (spin) | 500 | Li2O16 | 11.601 | 25 | −106.66596 |  | 0.1248 |
| VASP | r2scan+rvv10 (spin) | 500 | Na1O8 | 12.850 | 16 | −51.24445 |  | 0.7347 |
| VASP | r2scan+rvv10 | 600 | Na1O8 | 11.565 | 24 | −51.51517 | −0.063 | 0.0154 |
| VASP | r2scan+rvv10 | 600 | Na1O8 | 11.598 | 25 | −51.46999 | 0.072 | 0.0241 |
| VASP | r2scan+rvv10 | 600 | Na1O8 | 11.598 | 129 | −51.45976 | 0.048 | 0.0216 |
| VASP | r2scan+rvv10 (spin) | 500 | Li8Cr16O52 | 15.554 | 3 | −735.53833 |  | 0.7368 |
| VASP | r2scan+rvv10 | 600 | Li8Cr16O52 | 13.789 | 3 | −736.87889 | −0.013 | 0.0173 |
| VASP | r2scan+rvv10 | 600 | Li8Cr16O52 | 13.789 | 10 | −736.87992 | −0.011 | 0.0174 |
